# Searches of neighbouring compositions: Sr2SnB12O21

DFT here is VASP in r²SCAN+rVV10. “The potential” is a learned interatomic potential.

SnB2O4, as DFT relaxed it:
Pna21; a 8.808, b 7.255, c 4.358, α 90.0, β 90.0, γ 90.0
Sn 4a 0.076 0.649 0.045
B 4a 0.357 0.387 0.034
B 4a 0.340 0.586 0.534
O 4a 0.223 0.715 0.421
O 4a 0.487 0.667 0.471
O 4a 0.311 0.550 0.863
O 4a 0.324 0.408 0.361
Sn has 4 O at 2.14–2.42 Å; B has 4 O at 1.45–1.52 Å.

The relaxation of SnB2O4 on the coarser k-mesh, printed by the script:
step   energy/eV  volume/Å³  force/(eV/Å)  pressure/GPa  cycles
   1   -311.3857    277.489        0.3961         1.558      10
   2  -311.39529    278.397        0.0836         0.051      14
   3  -311.40141    279.908        0.1507        -0.705      15
   4  -311.40926    278.478        0.0359         0.046      11

VASP's OSZICAR for SnB2O4, on the final 5×3×3 k-mesh:
       N       E                     dE             d eps       ncg     rms          rms(c)
DAV:   1    -0.311331673238E+03   -0.31133E+03   -0.62959E+00  5464   0.268E+01    0.194E+00
DAV:   2    -0.311374174751E+03   -0.42502E-01   -0.73650E-01  5688   0.776E+00    0.138E+00
DAV:   3    -0.311395322141E+03   -0.21147E-01   -0.16224E-01  5656   0.253E+00    0.488E-01
DAV:   4    -0.311394309274E+03    0.10129E-02   -0.13026E-02  5776   0.154E+00    0.271E-01
DAV:   5    -0.311394531118E+03   -0.22184E-03   -0.74323E-03  5608   0.607E-01    0.930E-02
DAV:   6    -0.311394482456E+03    0.48662E-04   -0.88536E-04  5536   0.542E-01    0.312E-02
DAV:   7    -0.311394282781E+03    0.19968E-03   -0.24569E-04  4096   0.186E-01    0.162E-02
DAV:   8    -0.311394141684E+03    0.14110E-03   -0.73842E-05  3600   0.851E-02    0.416E-03
DAV:   9    -0.311394137127E+03    0.45568E-05   -0.13916E-05  2760   0.642E-02
   1 F= -.31139414E+03 E0= -.31139414E+03  d E =-.165181E-22

SrB8O13, as DFT relaxed it:
P1; a 6.138, b 6.241, c 6.458, α 80.9, β 82.5, γ 64.0
Sr 0.377 0.845 0.567
B 0.666 0.200 0.697
B 0.685 0.181 0.132
B 0.824 0.415 0.371
B 0.247 0.331 0.268
B 0.944 0.738 0.229
B 0.912 0.742 0.747
B 0.814 0.415 0.938
B 0.222 0.335 0.771
O 0.665 0.385 0.538
O 0.898 0.963 0.148
O 0.744 0.384 0.171
O 0.477 0.162 0.240
O 0.873 0.969 0.674
O 0.660 0.294 0.901
O 0.442 0.166 0.713
O 0.781 0.669 0.349
O 0.085 0.258 0.387
O 0.178 0.566 0.185
O 0.153 0.578 0.708
O 0.744 0.663 0.846
O 0.064 0.263 0.889
Sr has 8 O at 2.54–2.86 Å; B has 3 or 4 O at 1.33–1.54 Å.

The relaxation of SrB8O13 on the coarser k-mesh, printed by the script:
step   energy/eV  volume/Å³  force/(eV/Å)  pressure/GPa  cycles
   1  -212.49673    218.606        0.1905         0.842       7
   2  -212.47972    222.992        0.1991        -0.648      11
   3  -212.50253    219.082        0.0168        -0.078      10

VASP's OSZICAR for SrB8O13, on the final 4×4×4 k-mesh:
       N       E                     dE             d eps       ncg     rms          rms(c)
DAV:   1    -0.212559627191E+03   -0.21256E+03   -0.40884E+00  8280   0.161E+01    0.109E+01
DAV:   2    -0.212503519651E+03    0.56108E-01   -0.14415E-01  9280   0.287E+00    0.621E+00
DAV:   3    -0.212507496698E+03   -0.39770E-02   -0.11146E-01  9016   0.170E+00    0.782E-01
DAV:   4    -0.212505002514E+03    0.24942E-02   -0.41017E-02  9304   0.149E+00    0.117E+00
DAV:   5    -0.212503749100E+03    0.12534E-02   -0.56813E-03  8936   0.522E-01    0.537E-02
DAV:   6    -0.212503792540E+03   -0.43440E-04   -0.24878E-04  8840   0.950E-02    0.369E-02
DAV:   7    -0.212503792943E+03   -0.40366E-06   -0.10005E-05  5976   0.309E-02
   1 F= -.21250379E+03 E0= -.21250379E+03  d E =-.380679E-28

SrB6O10, as DFT relaxed it:
P1; a 4.472, b 6.004, c 6.195, α 104.6, β 108.4, γ 108.5
Sr 0.488 0.015 0.002
B 0.716 0.565 0.719
B 0.260 0.479 0.266
B 0.706 0.924 0.564
B 0.246 0.108 0.463
B 0.179 0.380 0.834
B 0.818 0.669 0.189
O 0.781 0.816 0.740
O 0.028 0.921 0.218
O 0.980 0.529 0.294
O 0.040 0.551 0.790
O 0.564 0.716 0.308
O 0.424 0.373 0.464
O 0.027 0.142 0.599
O 0.484 0.037 0.605
O 0.155 0.295 0.029
O 0.572 0.514 0.910
Sr has 10 O at 2.49–2.93 Å; B has 4 O at 1.40–1.60 Å.

The relaxation of SrB6O10 on the coarser k-mesh, printed by the script:
step   energy/eV  volume/Å³  force/(eV/Å)  pressure/GPa  cycles
   1  -167.70736    136.905          0.14         1.762      10
   2  -167.71634    137.746        0.0129         0.036      12

VASP's OSZICAR for SrB6O10, on the final 6×5×4 k-mesh:
       N       E                     dE             d eps       ncg     rms          rms(c)
DAV:   1    -0.167756493076E+03   -0.16776E+03   -0.38484E+00 11584   0.176E+01    0.123E+01
DAV:   2    -0.167718690882E+03    0.37802E-01   -0.11612E-01 13344   0.315E+00    0.737E+00
DAV:   3    -0.167720098990E+03   -0.14081E-02   -0.95855E-02 12696   0.182E+00    0.130E+00
DAV:   4    -0.167716287367E+03    0.38116E-02   -0.18751E-02 13088   0.123E+00    0.938E-01
DAV:   5    -0.167716428926E+03   -0.14156E-03   -0.10904E-03 10816   0.220E-01    0.191E-01
DAV:   6    -0.167716404070E+03    0.24856E-04   -0.99054E-05 13072   0.101E-01    0.600E-02
DAV:   7    -0.167716405742E+03   -0.16722E-05   -0.29111E-05 11168   0.439E-02
   1 F= -.16771641E+03 E0= -.16771641E+03  d E =-.115304E-10

B2O3, as DFT relaxed it:
Cmc21; a 7.787, b 4.596, c 4.124, α 90.0, β 90.0, γ 90.0
B 8b 0.664 0.339 0.432
O 4a 0.000 0.750 0.502
O 8b 0.293 0.631 0.580
B has 4 O at 1.38–1.51 Å.

The relaxation of B2O3 on the coarser k-mesh, printed by the script:
step  energy/eV  volume/Å³  force/(eV/Å)  pressure/GPa  cycles
   1  -89.48263      74.31        0.0625        -0.774       8
   2  -89.48444     73.675        0.0292        -0.031       9
   3  -89.48498     73.806        0.0028         0.015       9

VASP's OSZICAR for B2O3, on the final 6×6×6 k-mesh:
       N       E                     dE             d eps       ncg     rms          rms(c)
DAV:   1    -0.894939209269E+02   -0.89494E+02   -0.18401E+00  5272   0.190E+01    0.110E+00
DAV:   2    -0.894844545687E+02    0.94664E-02   -0.88854E-02  6264   0.454E+00    0.586E-01
DAV:   3    -0.894848408210E+02   -0.38625E-03   -0.20104E-02  6680   0.136E+00    0.250E-01
DAV:   4    -0.894852429995E+02   -0.40218E-03   -0.37626E-03  6752   0.135E+00    0.137E-01
DAV:   5    -0.894849181145E+02    0.32489E-03   -0.10006E-03  6608   0.659E-01    0.170E-02
DAV:   6    -0.894849621274E+02   -0.44013E-04   -0.33806E-04  6504   0.132E-01    0.256E-02
DAV:   7    -0.894849565060E+02    0.56214E-05   -0.17008E-05  6088   0.830E-02    0.844E-03
DAV:   8    -0.894849565927E+02   -0.86690E-07   -0.44183E-06  3600   0.267E-02
   1 F= -.89484957E+02 E0= -.89484957E+02  d E =-.510756E-11

The lowest states of the two searches for SrB4O7, in the potential:
group   atoms  Å³/atom  meV/atom
Pmn21      24     8.25       0.0
Pmn21      24     8.25       0.0
C2         12     8.32       9.8
C2         12     8.32       9.8
P21212     24     8.21      12.5
Cmcm       24     8.45      17.5
P1         24     8.30      18.2
P1         24     8.30      18.2
Cc         24     8.28      20.6
Cc         24     8.28      20.6
C2         24     8.32      28.8
P1         24     8.24      39.7

The lowest of them:
Pmn21; a 10.665, b 4.405, c 4.214, α 90.0, β 90.0, γ 90.0
Sr 2a 0.500 0.288 0.630
B 4b 0.122 0.174 0.662
B 4b 0.251 0.678 0.639
O 4b 0.277 0.633 0.996
O 4b 0.135 0.225 0.000
O 4b 0.141 0.856 0.590
O 2a 0.000 0.275 0.556
Sr has 11 O at 2.53–3.03 Å; B has 4 O at 1.41–1.55 Å.

The lowest states of the two searches for SnB4O7, in the potential:
group  atoms  Å³/atom  meV/atom
Pmn21     24     8.39       0.0
Pmn21     24     8.39       0.0
P1        12     8.48       7.4
P1        12     8.48       7.4
Cc        24     8.47      21.9
P1        24     8.52      23.0
P1        24     8.52      23.0
P21       24     8.74      25.1
P21       24     8.45      25.2
P21       24     8.45      25.2
Cmcm      24     8.69      25.3
C2        24     8.52      26.5

The lowest of them:
Pmn21; a 10.802, b 4.423, c 4.213, α 90.0, β 90.0, γ 90.0
Sn 2a 0.000 0.178 0.421
B 4b 0.251 0.176 0.001
B 4b 0.123 0.673 0.971
O 4b 0.142 0.358 0.053
O 4b 0.637 0.274 0.139
O 4b 0.720 0.130 0.645
O 2a 0.000 0.772 0.082
Sn has 5 O at 2.29–2.66 Å; B has 4 O at 1.41–1.55 Å.

The lowest states of the two searches for SnB2O4, in the potential:
group    atoms  Å³/atom  meV/atom
Pna21       28     9.91       0.0
Pna21       28     9.91       0.0
P21         14    11.92      13.6
P1          28     9.96      16.7
P1          28     9.96      16.7
P212121     28     9.98      28.5
P212121     28     9.98      28.5
P21         14    12.22      29.7
P21         28    12.16      30.8
P1          28    10.05      41.2
Pbcn        28    11.29      42.8
Pc          28    11.23      45.9

The lowest of them:
Pna21; a 8.813, b 7.235, c 4.352, α 90.0, β 90.0, γ 90.0
Sn 4a 0.080 0.351 0.955
B 4a 0.358 0.613 0.966
B 4a 0.341 0.414 0.466
O 4a 0.224 0.285 0.578
O 4a 0.487 0.332 0.530
O 4a 0.312 0.449 0.137
O 4a 0.324 0.592 0.638
Sn has 4 O at 2.12–2.42 Å; B has 4 O at 1.44–1.51 Å.

The lowest states of the two searches for SnB6O10, in the potential:
group  atoms  Å³/atom  meV/atom
P1        17    11.63       0.0
P1        17    10.75       0.8
P1        17     9.34       0.9
P1        34     9.34       0.9
P1        34     9.97       1.7
P1        34     9.43       1.7
P1        34    12.03       3.8
P1        17    12.38       5.0
P1        34     9.09       6.8
P1        34    10.40       6.8
P1        17    12.17       7.4
P1        17    12.16       7.4

The lowest of them:
P1; a 4.273, b 6.504, c 7.828, α 75.5, β 76.6, γ 72.2
Sn 0.659 0.966 0.091
B 0.275 0.591 0.236
B 0.572 0.133 0.530
B 0.971 0.634 0.832
B 0.163 0.258 0.770
B 0.847 0.388 0.308
B 0.391 0.860 0.769
O 0.164 0.404 0.288
O 0.138 0.047 0.840
O 0.943 0.423 0.848
O 0.679 0.794 0.875
O 0.270 0.673 0.793
O 0.107 0.792 0.171
O 0.403 0.298 0.626
O 0.797 0.184 0.380
O 0.605 0.569 0.249
O 0.533 0.928 0.584
Sn has 2 O at 2.05–2.22 Å; B has 3 or 4 O at 1.32–1.54 Å.

The lowest states of the two searches for SrB6O10, in the potential:
group  atoms  Å³/atom  meV/atom
P1        17     8.05       0.0
R3c       34     8.91       5.2
P1        17     9.14      16.4
P1        17     9.21      17.4
P1        17     9.21      17.4
P-1       17     9.72      18.2
P-1       17     9.72      18.2
P1        34     9.18      18.6
P1        17     8.85      20.4
P1        34     9.09      21.4
P1        34     9.02      29.3
P-1       17    10.31      30.7

The lowest of them:
P1; a 4.463, b 5.990, c 6.188, α 104.7, β 108.5, γ 108.4
Sr 0.487 0.013 0.000
B 0.714 0.565 0.720
B 0.261 0.479 0.266
B 0.707 0.924 0.564
B 0.246 0.109 0.464
B 0.179 0.379 0.834
B 0.817 0.669 0.189
O 0.780 0.817 0.741
O 0.027 0.922 0.218
O 0.979 0.528 0.292
O 0.039 0.551 0.791
O 0.565 0.716 0.309
O 0.422 0.373 0.465
O 0.028 0.142 0.600
O 0.486 0.038 0.604
O 0.158 0.295 0.029
O 0.570 0.516 0.910
Sr has 10 O at 2.49–2.94 Å; B has 4 O at 1.40–1.59 Å.

The lowest states of the two searches for SrB8O13, in the potential:
group  atoms  Å³/atom  meV/atom
P1        22     9.94       0.0
P1        22    10.05       2.0
P1        22     9.75       3.3
P1        22     9.94       5.0
P1        22    10.24       5.5
P1        22    10.09       6.6
P1        22    10.04       6.7
P1        22    10.19       7.3
P1        44    10.10       8.5
P1        44    10.11       9.3
P1        22     9.12      10.6
P1        22     9.77      12.9

The lowest of them:
P1; a 6.135, b 6.240, c 6.458, α 80.7, β 82.3, γ 63.9
Sr 0.378 0.845 0.568
B 0.666 0.200 0.698
B 0.685 0.181 0.132
B 0.823 0.414 0.370
B 0.246 0.331 0.267
B 0.943 0.738 0.228
B 0.912 0.742 0.748
B 0.815 0.415 0.938
B 0.222 0.336 0.772
O 0.664 0.386 0.539
O 0.898 0.963 0.148
O 0.744 0.382 0.170
O 0.477 0.162 0.241
O 0.874 0.969 0.675
O 0.661 0.294 0.901
O 0.443 0.166 0.714
O 0.780 0.668 0.348
O 0.084 0.257 0.387
O 0.177 0.566 0.183
O 0.154 0.579 0.708
O 0.744 0.662 0.845
O 0.064 0.263 0.889
Sr has 8 O at 2.54–2.85 Å; B has 3 or 4 O at 1.33–1.53 Å.

The lowest states of the two searches for Sn2B6O11, in the potential:
group  atoms  Å³/atom  meV/atom
P1        19    10.90       0.0
P1        19    11.00       1.6
P1        19    11.23       4.3
P1        19    11.87       9.2
P1        19    12.13      11.5
P1        19    12.78      13.3
P1        19    11.11      13.3
P1        19    12.69      14.5
P1        19    11.66      19.6
P1        38    13.03      26.0
P1        19    12.40      30.0
P1        19    13.27      30.0

The lowest of them:
P1; a 4.542, b 6.230, c 8.189, α 104.3, β 101.2, γ 106.1
Sn 0.304 0.474 0.745
Sn 0.496 0.403 0.217
B 0.040 0.026 0.352
B 0.858 0.373 0.950
B 0.731 0.977 0.732
B 0.778 0.011 0.044
B 0.538 0.938 0.425
B 0.251 0.807 0.109
O 0.819 0.105 0.410
O 0.733 0.875 0.863
O 0.832 0.219 0.776
O 0.968 0.264 0.082
O 0.471 0.992 0.075
O 0.624 0.837 0.563
O 0.095 0.596 0.960
O 0.314 0.056 0.465
O 0.559 0.403 0.963
O 0.376 0.744 0.258
O 0.986 0.922 0.166
Sn has 4 O at 2.15–2.52 Å; B has 3 or 4 O at 1.34–1.65 Å.

The lowest states of the two searches for SrSnB8O15, in the potential:
group  atoms  Å³/atom  meV/atom
P1        25    10.24       0.0
P1        25    10.84       4.7
P1        25    10.71       7.2
P1        50    11.02       8.4
P1        25    11.10       8.8
P1        25    11.02       9.2
P1        25    10.17      11.5
P1        25    12.04      12.4
P1        50    10.12      15.3
P1        25    10.05      18.1
P1        25    10.31      19.2
P1        25    10.32      20.5

The lowest of them:
P1; a 6.396, b 6.656, c 6.704, α 106.2, β 105.9, γ 98.3
Sr 0.167 0.943 0.023
Sn 0.669 0.452 0.543
B 0.558 0.276 0.046
B 0.443 0.138 0.643
B 0.796 0.839 0.411
B 0.254 0.741 0.416
B 0.092 0.396 0.130
B 0.753 0.648 0.029
B 0.171 0.411 0.517
B 0.921 0.197 0.695
O 0.530 0.244 0.229
O 0.239 0.647 0.568
O 0.320 0.954 0.451
O 0.803 0.836 0.205
O 0.679 0.195 0.646
O 0.171 0.617 0.190
O 0.044 0.257 0.925
O 0.641 0.687 0.425
O 0.377 0.343 0.612
O 0.090 0.298 0.281
O 0.790 0.673 0.848
O 0.701 0.454 0.056
O 0.435 0.117 0.849
O 0.988 0.373 0.606
O 0.951 0.991 0.592
Sr has 9 O at 2.53–3.00 Å; Sn has 6 O at 1.95–2.14 Å; B has 3 or 4 O at 1.35–1.54 Å.
